# Adsorption by DFT for S515-a: Zn3Ga8Co

Its self-consistent runs, the preliminary ones and those for corrections included. Energies and band edges depend on the cutoff and k-points, and different programs and functionals share no zero. A gap that is reported also takes in k-points off these meshes
| Program | Functional | Cutoff (eV) | Cell | Å³/atom | k-points | Energy (eV) | Band edges on its mesh (eV) | Pressure (GPa) | Largest force (eV/Å) |
| --- | --- | --- | --- | --- | --- | --- | --- | --- | --- |
| Our DFT code | r2scan+rvv10 | 500 | Co2Zn6Ga16 | 16.546 | 6 | −90835.32795 |  | −0.192 | 0.0328 |
| Our DFT code | r2scan+rvv10 | 500 | Co2Zn6Ga16 | 16.538 | 18 | −90835.30742 |  | 0.008 | 0.0018 |
| Our DFT code | r2scan+rvv10 | 500 | Co2Zn6Ga16 | 16.538 | 30 | −90835.28711 |  | 0.028 | 0.0129 |
| Our DFT code | r2scan+rvv10 | 500 | Ga32Zn12Co4 | 32.358 | 13 | −181662.49815 |  | 0.046 | 0.0170 |
| Our DFT code | r2scan+rvv10 | 500 | Ga32Zn12Co4H1 | 31.697 | 5 | −181678.79250 |  | 0.058 | 0.2877 |
| Our DFT code | r2scan+rvv10 | 500 | Ga32Zn12Co4H1 | 31.697 | 5 | −181678.60941 |  | −0.013 | 0.2335 |
| Our DFT code | r2scan+rvv10 | 500 | Ga32Zn12Co4H1 | 31.697 | 5 | −181678.44403 |  | 0.071 | 0.2583 |
| Our DFT code | r2scan+rvv10 | 500 | Ga32Zn12Co4H1 | 31.697 | 5 | −181678.33067 |  | 0.002 | 0.1770 |
| Our DFT code | r2scan+rvv10 | 500 | Ga32Zn12Co4H1 | 31.697 | 10 | −181678.67793 |  | 0.130 | 0.1373 |
| Our DFT code | r2scan+rvv10 | 500 | Ga32Zn12Co4H1 | 31.697 | 10 | −181678.41760 |  | −0.025 | 0.2081 |
| Our DFT code | r2scan+rvv10 | 500 | Ga32Zn12Co4H1 | 31.697 | 13 | −181678.71726 |  | 0.127 | 0.1123 |
| Our DFT code | r2scan+rvv10 | 500 | Ga32Zn12Co4 | 32.358 | 13 | −181662.47601 |  | 0.048 | 0.0174 |
| Our DFT code | r2scan+rvv10 | 500 | Ga32Zn12Co4C1O1 | 31.063 | 5 | −182481.85097 |  | 0.096 | 0.2665 |
| Our DFT code | r2scan+rvv10 | 500 | Ga32Zn12Co4C1O1 | 31.063 | 10 | −182481.78982 |  | 0.200 | 0.2132 |
| Our DFT code | r2scan+rvv10 | 500 | Ga32Zn12Co4C1O1 | 31.063 | 13 | −182481.83356 |  | 0.198 | 0.2231 |
| Our DFT code | r2scan+rvv10 | 500 | H2 | 975.000 | 1 | −31.80139 | −10.7587 0.1264 | 0.000 | 0.0089 |
| Our DFT code | r2scan+rvv10 | 500 | O1C1 | 975.000 | 1 | −817.71846 | −9.3263 −1.5222 | 0.000 | 0.0030 |

Further known sources of error: the slab's atoms that were held still.
